# More states and competing phases in DFT: Sc2SnI8

DFT here is VASP in r²SCAN+rVV10.

S3, as DFT relaxed it:
P21; a 7.373, b 13.729, c 17.147, α 90.0, β 90.1, γ 90.0
Sc 2a 0.665 0.992 0.262
Sc 2a 0.830 0.491 0.137
Sc 2a 0.666 0.992 0.503
Sc 2a 0.834 0.492 0.379
Sn 2a 0.670 0.992 0.989
Sn 2a 0.834 0.491 0.863
I 2a 0.508 0.613 0.135
I 2a 0.013 0.613 0.741
I 2a 0.679 0.371 0.258
I 2a 0.815 0.863 0.144
I 2a 0.850 0.869 0.867
I 2a 0.322 0.862 0.981
I 2a 0.655 0.369 0.740
I 2a 0.844 0.870 0.617
I 2a 0.510 0.613 0.383
I 2a 0.013 0.614 0.493
I 2a 0.658 0.372 0.495
I 2a 0.820 0.871 0.382
I 2a 0.979 0.621 0.020
I 2a 0.514 0.121 0.145
I 2a 0.985 0.612 0.257
I 2a 0.486 0.614 0.619
Sc has 6 I at 2.88–2.91 Å; Sn has 6 I at 2.99–3.41 Å.

The relaxation of S3 on the coarser k-mesh, printed by the script:
step    energy/eV  volume/Å³  force/(eV/Å)  pressure/GPa  cycles
   1  -1036.62773   1688.017        0.1287          0.73      15
   2  -1036.68114   1721.994        0.1225         0.436      12
   3  -1036.72255   1735.727        0.0139        -0.003      12

VASP's OSZICAR for S3, on the final 3×2×2 k-mesh:
       N       E                     dE             d eps       ncg     rms          rms(c)
DAV:   1    -0.103701433899E+04   -0.10370E+04   -0.10755E+01  6592   0.145E+01    0.669E+00
DAV:   2    -0.103668547049E+04    0.32887E+00   -0.15405E+00  7524   0.853E+00    0.433E+00
DAV:   3    -0.103673145646E+04   -0.45986E-01   -0.25915E-01  7552   0.332E+00    0.225E+00
DAV:   4    -0.103673863811E+04   -0.71817E-02   -0.38845E-02  7512   0.138E+00    0.464E-01
DAV:   5    -0.103673836807E+04    0.27004E-03   -0.76825E-03  7540   0.673E-01    0.196E-01
DAV:   6    -0.103673822984E+04    0.13823E-03   -0.12682E-03  7352   0.277E-01    0.177E-01
DAV:   7    -0.103673769654E+04    0.53330E-03   -0.72346E-04  6956   0.146E-01    0.325E-02
DAV:   8    -0.103673769556E+04    0.97790E-06   -0.59336E-05  3656   0.721E-02
   1 F= -.10367377E+04 E0= -.10367377E+04  d E =-.330960E-42

S4, as DFT relaxed it:
P2; a 7.371, b 17.140, c 13.935, α 90.0, β 100.2, γ 90.0
Sc 1c 0.500 0.289 0.000
Sc 1d 0.500 0.165 0.500
Sc 1a 0.000 0.170 0.000
Sc 1b 0.000 0.046 0.500
Sc 1d 0.500 0.406 0.500
Sc 1c 0.500 0.531 0.000
Sc 1b 0.000 0.804 0.500
Sc 1a 0.000 0.929 0.000
Sn 1d 0.500 0.679 0.500
Sn 1c 0.500 0.805 0.000
Sn 1b 0.000 0.530 0.500
Sn 1a 0.000 0.656 0.000
I 2e 0.805 0.812 0.870
I 2e 0.606 0.524 0.371
I 2e 0.307 0.648 0.870
I 2e 0.107 0.686 0.370
I 2e 0.281 0.174 0.878
I 2e 0.136 0.162 0.380
I 2e 0.782 0.285 0.879
I 2e 0.636 0.050 0.378
I 2e 0.886 0.925 0.620
I 2e 0.693 0.410 0.121
I 2e 0.387 0.286 0.622
I 2e 0.194 0.049 0.122
I 2e 0.138 0.408 0.377
I 2e 0.280 0.927 0.878
I 2e 0.639 0.802 0.377
I 2e 0.781 0.533 0.879
Sc has 6 I at 2.88–2.91 Å; Sn has 6 I at 2.99–3.40 Å.

The relaxation of S4 on the coarser k-mesh, printed by the script:
step    energy/eV  volume/Å³  force/(eV/Å)  pressure/GPa  cycles
   1  -1036.64361   1688.511        0.1163         0.717      13
   2  -1036.69362   1722.497        0.1147         0.413      12
   3  -1036.73547   1732.636        0.0161         0.015      12

VASP's OSZICAR for S4, on the final 3×2×2 k-mesh:
       N       E                     dE             d eps       ncg     rms          rms(c)
DAV:   1    -0.103697755723E+04   -0.10370E+04   -0.10544E+01  6592   0.138E+01    0.661E+00
DAV:   2    -0.103668416263E+04    0.29339E+00   -0.15457E+00  7488   0.838E+00    0.435E+00
DAV:   3    -0.103672883090E+04   -0.44668E-01   -0.25265E-01  7544   0.335E+00    0.228E+00
DAV:   4    -0.103673611309E+04   -0.72822E-02   -0.41228E-02  7520   0.144E+00    0.450E-01
DAV:   5    -0.103673576081E+04    0.35228E-03   -0.71648E-03  7508   0.713E-01    0.215E-01
DAV:   6    -0.103673568953E+04    0.71280E-04   -0.14066E-03  7480   0.278E-01    0.206E-01
DAV:   7    -0.103673523014E+04    0.45939E-03   -0.57067E-04  6636   0.147E-01    0.312E-02
DAV:   8    -0.103673508176E+04    0.14838E-03   -0.97065E-05  4136   0.703E-02    0.380E-02
DAV:   9    -0.103673505178E+04    0.29979E-04   -0.18074E-05  3168   0.483E-02    0.199E-02
DAV:  10    -0.103673504070E+04    0.11077E-04   -0.11899E-05  3136   0.507E-02
   1 F= -.10367350E+04 E0= -.10367350E+04  d E =-.301151E-38

S6, as DFT relaxed it:
P-1; a 7.391, b 14.347, c 17.116, α 107.5, β 90.1, γ 90.1
Sc 2i 0.748 0.250 0.747
Sc 2i 0.751 0.250 0.989
Sc 2i 0.247 0.251 0.628
Sc 2i 0.253 0.250 0.385
Sn 2i 0.253 0.250 0.113
Sn 2i 0.752 0.253 0.262
I 2i 0.894 0.620 0.699
I 2i 0.424 0.130 0.712
I 2i 0.069 0.373 0.773
I 2i 0.904 0.129 0.838
I 2i 0.569 0.373 0.664
I 2i 0.427 0.628 0.583
I 2i 0.406 0.121 0.236
I 2i 0.923 0.130 0.601
I 2i 0.932 0.128 0.351
I 2i 0.601 0.381 0.139
I 2i 0.400 0.127 0.476
I 2i 0.099 0.372 0.536
I 2i 0.899 0.122 0.076
I 2i 0.568 0.872 0.041
I 2i 0.928 0.628 0.978
I 2i 0.401 0.628 0.100
Sc has 6 I at 2.88–2.90 Å; Sn has 6 I at 2.99–3.38 Å.

The relaxation of S6 on the coarser k-mesh, printed by the script:
step    energy/eV  volume/Å³  force/(eV/Å)  pressure/GPa  cycles
   1   -1036.6814   1686.112        0.1181         0.696      11
   2  -1036.72943   1720.047        0.1099         0.411      15
   3  -1036.76868   1730.777        0.0144         0.006      13

VASP's OSZICAR for S6, on the final 3×2×2 k-mesh:
       N       E                     dE             d eps       ncg     rms          rms(c)
DAV:   1    -0.103707555061E+04   -0.10371E+04   -0.10749E+01  6528   0.147E+01    0.669E+00
DAV:   2    -0.103670782485E+04    0.36773E+00   -0.16052E+00  7536   0.860E+00    0.435E+00
DAV:   3    -0.103675484194E+04   -0.47017E-01   -0.26829E-01  7552   0.332E+00    0.239E+00
DAV:   4    -0.103676210411E+04   -0.72622E-02   -0.44267E-02  7528   0.139E+00    0.461E-01
DAV:   5    -0.103676175896E+04    0.34516E-03   -0.10581E-02  7544   0.718E-01    0.229E-01
DAV:   6    -0.103676173383E+04    0.25124E-04   -0.16008E-03  7024   0.299E-01    0.244E-01
DAV:   7    -0.103676164395E+04    0.89886E-04   -0.18780E-04  5632   0.121E-01    0.169E-01
DAV:   8    -0.103676107099E+04    0.57296E-03   -0.86401E-04  7048   0.170E-01    0.110E-01
DAV:   9    -0.103676103696E+04    0.34028E-04   -0.17249E-04  5480   0.722E-02    0.116E-01
DAV:  10    -0.103676103723E+04   -0.26229E-06   -0.88980E-06  3136   0.453E-02
   1 F= -.10367610E+04 E0= -.10367610E+04  d E =-.156108E-47

S11, as DFT relaxed it:
P2/c; a 7.310, b 17.133, c 7.386, α 90.0, β 109.5, γ 90.0
Sc 2f 0.500 0.941 0.750
Sc 2f 0.500 0.699 0.750
Sn 2f 0.500 0.574 0.250
I 4g 0.241 0.581 0.515
I 4g 0.260 0.944 0.994
I 4g 0.254 0.820 0.520
I 4g 0.738 0.698 0.507
Sc has 6 I at 2.88–2.91 Å; Sn has 6 I at 2.99–3.40 Å.

The relaxation of S11 on the coarser k-mesh, printed by the script:
step   energy/eV  volume/Å³  force/(eV/Å)  pressure/GPa  cycles
   1   -518.2623    845.539        0.1299         0.766      13
   2  -518.29443     862.56        0.1275         0.467      12
   3  -518.31945    871.927        0.0118        -0.007      15

VASP's OSZICAR for S11, on the final 4×4×2 k-mesh:
       N       E                     dE             d eps       ncg     rms          rms(c)
DAV:   1    -0.518314587025E+03   -0.51831E+03   -0.56273E+00  8080   0.116E+01    0.422E+00
DAV:   2    -0.518343434944E+03   -0.28848E-01   -0.53841E-01  9496   0.499E+00    0.338E+00
DAV:   3    -0.518345747488E+03   -0.23125E-02   -0.61377E-02  9184   0.182E+00    0.116E+00
DAV:   4    -0.518348057978E+03   -0.23105E-02   -0.24293E-02  9112   0.629E-01    0.327E-01
DAV:   5    -0.518348054859E+03    0.31190E-05   -0.30990E-03  8112   0.284E-01    0.395E-01
DAV:   6    -0.518348082085E+03   -0.27226E-04   -0.24383E-04  7664   0.842E-02    0.417E-01
DAV:   7    -0.518347912331E+03    0.16975E-03   -0.15674E-04  7024   0.571E-02    0.345E-01
DAV:   8    -0.518347811040E+03    0.10129E-03   -0.10376E-03  7704   0.111E-01    0.182E-01
DAV:   9    -0.518347729786E+03    0.81254E-04   -0.25802E-04  7440   0.758E-02    0.162E-01
DAV:  10    -0.518347698790E+03    0.30995E-04   -0.27407E-05  5504   0.280E-02    0.151E-01
DAV:  11    -0.518347654228E+03    0.44563E-04   -0.84625E-06  4096   0.356E-02    0.133E-01
DAV:  12    -0.518347615235E+03    0.38993E-04   -0.49103E-05  5288   0.366E-02    0.113E-01
DAV:  13    -0.518347619334E+03   -0.40987E-05   -0.54837E-06  3384   0.356E-02
   1 F= -.51834762E+03 E0= -.51834762E+03  d E =-.105685E-48

S1288, as DFT relaxed it:
P2/m; a 14.029, b 4.204, c 15.652, α 90.0, β 114.7, γ 90.0
Sc 2m 0.660 0.000 0.373
Sc 1d 0.500 0.000 0.000
Sc 1a 0.000 0.000 0.000
Sn 2n 0.857 0.500 0.697
I 2n 0.817 0.500 0.429
I 2m 0.335 0.000 0.810
I 2n 0.504 0.500 0.322
I 2n 0.612 0.500 0.954
I 2m 0.669 0.000 0.561
I 2m 0.801 0.000 0.843
I 2m 0.002 0.000 0.330
I 2n 0.070 0.500 0.910
Sc has 6 I at 2.85–2.92 Å; Sn has 7 I at 3.03–3.43 Å.

The relaxation of S1288 on the coarser k-mesh, printed by the script:
step   energy/eV  volume/Å³  force/(eV/Å)  pressure/GPa  cycles
   1  -517.45655    809.882        0.1155         0.986      13
   2   -517.4998     826.17        0.1141         0.639      12
   3  -517.54911    836.156        0.0185         0.079      11
   4  -517.55053    838.911         0.004        -0.015      14

VASP's OSZICAR for S1288, on the final 6×2×2 k-mesh:
       N       E                     dE             d eps       ncg     rms          rms(c)
DAV:   1    -0.517661205480E+03   -0.51766E+03   -0.57158E+00  6344   0.117E+01    0.403E+00
DAV:   2    -0.517706931924E+03   -0.45726E-01   -0.63556E-01  7576   0.508E+00    0.342E+00
DAV:   3    -0.517707061959E+03   -0.13004E-03   -0.47878E-02  7392   0.155E+00    0.183E+00
DAV:   4    -0.517707739619E+03   -0.67766E-03   -0.27446E-02  6928   0.691E-01    0.141E-01
DAV:   5    -0.517708619435E+03   -0.87982E-03   -0.11166E-02  6520   0.380E-01    0.382E-01
DAV:   6    -0.517708652669E+03   -0.33233E-04   -0.74223E-04  5736   0.131E-01    0.415E-01
DAV:   7    -0.517708657254E+03   -0.45853E-05   -0.66119E-05  4976   0.478E-02    0.435E-01
DAV:   8    -0.517708652905E+03    0.43486E-05   -0.26696E-06  3352   0.222E-02
   1 F= -.51770865E+03 E0= -.51770865E+03  d E =-.131715E-37

SnI4, as DFT relaxed it:
Pa-3; a 12.317, b 12.317, c 12.317, α 90.0, β 90.0, γ 90.0
Sn 8c 0.128 0.128 0.128
I 8c 0.254 0.254 0.254
I 24d 0.007 0.999 0.256
Sn has 4 I at 2.68–2.69 Å.

The relaxation of SnI4 on the coarser k-mesh, printed by the script:
step   energy/eV  volume/Å³  force/(eV/Å)  pressure/GPa  cycles
   1  -988.84464   2032.424        0.3571        -0.691      11
   2  -988.94583   1992.046        0.3571        -0.619      10
   3  -989.12237    1921.55        0.2049        -0.353      12
   4  -989.17666   1852.738        0.0064         0.046      11
   5  -989.18151    1868.68        0.0061        -0.003      11

VASP's OSZICAR for SnI4, on the final 2×2×2 k-mesh:
       N       E                     dE             d eps       ncg     rms          rms(c)
DAV:   1    -0.989531373979E+03   -0.98953E+03   -0.88476E+00  2328   0.123E+01    0.624E+00
DAV:   2    -0.989599927681E+03   -0.68554E-01   -0.11480E+00  3440   0.392E+00    0.450E+00
DAV:   3    -0.989607765629E+03   -0.78379E-02   -0.10331E-01  3328   0.113E+00    0.627E-01
DAV:   4    -0.989608747699E+03   -0.98207E-03   -0.15165E-02  3192   0.531E-01    0.546E-01
DAV:   5    -0.989608721966E+03    0.25734E-04   -0.68343E-04  2464   0.127E-01    0.507E-01
DAV:   6    -0.989608268604E+03    0.45336E-03   -0.57061E-04  2480   0.145E-01    0.264E-01
DAV:   7    -0.989607564739E+03    0.70386E-03   -0.39980E-04  2192   0.753E-02    0.101E-01
DAV:   8    -0.989607596278E+03   -0.31540E-04   -0.39465E-05  1152   0.556E-02    0.788E-02
DAV:   9    -0.989607598604E+03   -0.23260E-05   -0.93095E-06  1056   0.375E-02
   1 F= -.98960760E+03 E0= -.98960760E+03  d E =-.303319E-18

SnI3, as DFT relaxed it:
R-3; a 7.415, b 7.415, c 23.932, α 90.0, β 90.0, γ 120.0
Sn 6c 0.000 0.000 0.059
I 18f 0.345 0.997 0.093
Sn has 3 I at 2.69 Å.

The relaxation of SnI3 on the coarser k-mesh, printed by the script:
step   energy/eV  volume/Å³  force/(eV/Å)  pressure/GPa  cycles
   1  -197.66793    405.443        0.1102        -0.319      13
   2  -197.68408    397.388        0.1035        -0.229       9
   3  -197.69988    372.694        0.0157         0.151      12
   4  -197.70468     380.97        0.0127        -0.025      10
   5  -197.70525    381.497        0.0039        -0.034      13
   6  -197.70549     379.88        0.0023        -0.002      10

VASP's OSZICAR for SnI3, on the final 4×4×3 k-mesh:
       N       E                     dE             d eps       ncg     rms          rms(c)
DAV:   1    -0.197782729395E+03   -0.19778E+03   -0.18788E+00  3808   0.167E+01    0.364E+00
DAV:   2    -0.197706566306E+03    0.76163E-01   -0.25891E-01  3448   0.103E+01    0.171E+00
DAV:   3    -0.197705368548E+03    0.11978E-02   -0.71776E-02  3688   0.392E+00    0.920E-01
DAV:   4    -0.197707235849E+03   -0.18673E-02   -0.10197E-02  3096   0.132E+00    0.394E-01
DAV:   5    -0.197707269561E+03   -0.33712E-04   -0.13539E-03  3872   0.380E-01    0.178E-01
DAV:   6    -0.197707098205E+03    0.17136E-03   -0.14346E-04  3408   0.187E-01    0.387E-02
DAV:   7    -0.197707054303E+03    0.43902E-04   -0.91500E-05  3080   0.161E-01    0.273E-02
DAV:   8    -0.197707047631E+03    0.66722E-05   -0.14874E-05  1824   0.254E-02    0.263E-02
DAV:   9    -0.197707035877E+03    0.11754E-04   -0.26932E-06  1592   0.453E-02    0.237E-02
DAV:  10    -0.197707022232E+03    0.13645E-04   -0.15270E-06  1320   0.263E-02    0.595E-03
DAV:  11    -0.197707022905E+03   -0.67217E-06   -0.88673E-07  1464   0.268E-02
   1 F= -.19770702E+03 E0= -.19770702E+03  d E =-.146379E-15

ScI2, as DFT relaxed it:
P63mc; a 4.025, b 4.025, c 14.208, α 90.0, β 90.0, γ 120.0
Sc 2b 0.667 0.333 0.996
I 2b 0.333 0.667 0.870
I 2a 0.000 0.000 0.623
Sc has 6 I at 2.94 Å.

The relaxation of ScI2 on the coarser k-mesh, printed by the script:
step   energy/eV  volume/Å³  force/(eV/Å)  pressure/GPa  cycles
   1  -132.10585    202.517        0.1016         0.138      10
   2  -132.11115    198.484        0.0922          0.41      10
   3  -132.11484    199.071        0.0169        -0.085       9
   4  -132.11573     199.35        0.0026        -0.024      11

VASP's OSZICAR for ScI2, on the final 10×10×3 k-mesh:
       N       E                     dE             d eps       ncg     rms          rms(c)
DAV:   1    -0.132199763858E+03   -0.13220E+03   -0.14598E+00  3624   0.935E+00    0.245E+00
DAV:   2    -0.132194830601E+03    0.49333E-02   -0.67846E-02  3832   0.245E+00    0.164E+00
DAV:   3    -0.132196006150E+03   -0.11755E-02   -0.10626E-02  3504   0.537E-01    0.152E-01
DAV:   4    -0.132196101777E+03   -0.95627E-04   -0.82108E-04  3864   0.205E-01    0.183E-01
DAV:   5    -0.132196110724E+03   -0.89471E-05   -0.38711E-05  3168   0.399E-02    0.202E-01
DAV:   6    -0.132196091607E+03    0.19117E-04   -0.70819E-05  2880   0.419E-02    0.844E-02
DAV:   7    -0.132196095530E+03   -0.39227E-05   -0.25914E-05  2784   0.331E-02    0.287E-02
DAV:   8    -0.132196095319E+03    0.21039E-06   -0.72517E-07  1784   0.102E-02
   1 F= -.13219610E+03 E0= -.13218520E+03  d E =-.217973E-01

Sc7I12, as DFT relaxed it:
R-3; a 14.805, b 14.805, c 10.040, α 90.0, β 90.0, γ 120.0
Sc 3b 0.000 0.000 0.500
Sc 18f 0.959 0.854 0.134
I 18f 0.819 0.871 0.332
I 18f 0.105 0.359 0.669
Sc has 5 or 6 I at 2.91–3.44 Å.

The relaxation of Sc7I12 on the coarser k-mesh, printed by the script:
step   energy/eV  volume/Å³  force/(eV/Å)  pressure/GPa  cycles
   1  -410.28272    636.174        0.1154           0.1       5
   2  -410.26691    623.535        0.1037         0.494      12
   3  -410.31023    634.765        0.0199        -0.003      14
   4  -410.31099    635.329        0.0176        -0.017      15

VASP's OSZICAR for Sc7I12, on the final 4×4×4 k-mesh:
       N       E                     dE             d eps       ncg     rms          rms(c)
DAV:   1     0.210970036984E+04    0.21097E+04   -0.70284E+04  6600   0.154E+03
DAV:   2     0.133628332760E+03   -0.19761E+04   -0.18753E+04  9944   0.969E+02
DAV:   3    -0.425223369917E+03   -0.55885E+03   -0.54215E+03 10528   0.491E+02
DAV:   4    -0.475925626542E+03   -0.50702E+02   -0.49514E+02 10952   0.194E+02
DAV:   5    -0.479248217192E+03   -0.33226E+01   -0.32490E+01 10760   0.454E+01
DAV:   6    -0.479652452730E+03   -0.40424E+00   -0.39678E+00 10944   0.154E+01    0.197E+01
DAV:   7    -0.412746955544E+03    0.66905E+02   -0.17863E+01  9328   0.299E+01    0.156E+01
DAV:   8    -0.409531847133E+03    0.32151E+01   -0.41922E+01 10688   0.299E+01    0.182E+01
DAV:   9    -0.408023680495E+03    0.15082E+01   -0.63505E+00 10480   0.186E+01    0.814E+00
DAV:  10    -0.408742599776E+03   -0.71892E+00   -0.10489E+00 10168   0.568E+00    0.701E+00
DAV:  11    -0.409875056603E+03   -0.11325E+01   -0.14238E+00 10064   0.533E+00    0.391E+00
DAV:  12    -0.410276003184E+03   -0.40095E+00   -0.96813E-01  9776   0.397E+00    0.195E+00
DAV:  13    -0.410293466135E+03   -0.17463E-01   -0.13423E-01 10400   0.222E+00    0.167E+00
DAV:  14    -0.410285388554E+03    0.80776E-02   -0.32752E-02 10608   0.934E-01    0.140E+00
DAV:  15    -0.410263778659E+03    0.21610E-01   -0.83537E-02 10128   0.116E+00    0.853E-01
DAV:  16    -0.410266604439E+03   -0.28258E-02   -0.95475E-03 10232   0.488E-01    0.815E-01
DAV:  17    -0.410266982959E+03   -0.37852E-03   -0.96831E-04 10608   0.166E-01    0.814E-01
DAV:  18    -0.410262028038E+03    0.49549E-02   -0.18444E-03 10376   0.269E-01    0.820E-01
DAV:  19    -0.410277408254E+03   -0.15380E-01   -0.18115E-02 10064   0.574E-01    0.805E-01
DAV:  20    -0.410251523581E+03    0.25885E-01   -0.28370E-02  9536   0.718E-01    0.826E-01
DAV:  21    -0.410296646139E+03   -0.45123E-01   -0.22433E-01  9144   0.114E+00    0.874E-01
DAV:  22    -0.410309267722E+03   -0.12622E-01   -0.23840E-02 10536   0.553E-01    0.861E-01
DAV:  23    -0.410315374224E+03   -0.61065E-02   -0.17185E-02 10648   0.556E-01    0.953E-01
DAV:  24    -0.410303396746E+03    0.11977E-01   -0.33613E-02  9528   0.642E-01    0.825E-01
DAV:  25    -0.410287047242E+03    0.16350E-01   -0.21765E-02 10200   0.535E-01    0.755E-01
DAV:  26    -0.410298238621E+03   -0.11191E-01   -0.61975E-03  9816   0.334E-01    0.727E-01
DAV:  27    -0.410310604315E+03   -0.12366E-01   -0.17685E-02  9704   0.440E-01    0.564E-01
DAV:  28    -0.410318688284E+03   -0.80840E-02   -0.27249E-02 10048   0.558E-01    0.441E-01
DAV:  29    -0.410319183325E+03   -0.49504E-03   -0.38105E-03 10544   0.259E-01    0.375E-01
DAV:  30    -0.410319129099E+03    0.54226E-04   -0.50314E-04 10304   0.112E-01    0.395E-01
DAV:  31    -0.410319291173E+03   -0.16207E-03   -0.28669E-04  9032   0.880E-02    0.370E-01
DAV:  32    -0.410320067715E+03   -0.77654E-03   -0.16165E-03  9992   0.198E-01    0.262E-01
DAV:  33    -0.410319995265E+03    0.72449E-04   -0.29279E-04  9168   0.691E-02    0.244E-01
DAV:  34    -0.410319822494E+03    0.17277E-03   -0.84678E-05  6872   0.464E-02    0.216E-01
DAV:  35    -0.410319634141E+03    0.18835E-03   -0.15571E-04  8808   0.471E-02    0.180E-01
DAV:  36    -0.410319144067E+03    0.49007E-03   -0.20570E-03 10168   0.112E-01    0.955E-02
DAV:  37    -0.410319250388E+03   -0.10632E-03   -0.24212E-04 10008   0.652E-02    0.633E-02
DAV:  38    -0.410319234445E+03    0.15943E-04   -0.34600E-05  7384   0.421E-02    0.732E-02
DAV:  39    -0.410319262392E+03   -0.27947E-04   -0.12147E-05  5832   0.235E-02    0.748E-02
DAV:  40    -0.410319327526E+03   -0.65133E-04   -0.56086E-05  7448   0.366E-02    0.890E-02
DAV:  41    -0.410319311252E+03    0.16274E-04   -0.35007E-05  6760   0.425E-02    0.720E-02
DAV:  42    -0.410319303451E+03    0.78010E-05   -0.57496E-05  8384   0.413E-02    0.410E-02
DAV:  43    -0.410319286444E+03    0.17006E-04   -0.48821E-05  6760   0.271E-02    0.303E-02
DAV:  44    -0.410319291464E+03   -0.50200E-05   -0.43620E-05  6808   0.476E-02
   1 F= -.41031929E+03 E0= -.41031682E+03  d E =-.493466E-02  mag=     6.9940

SnI2, as DFT relaxed it:
R-3m; a 4.483, b 4.483, c 63.393, α 90.0, β 90.0, γ 120.0
Sn 3a 0.000 0.000 0.000
Sn 6c 0.667 0.333 0.889
I 6c 0.333 0.667 0.748
I 6c 0.333 0.667 0.971
I 6c 0.000 0.000 0.807
Sn has 6 I at 3.19 Å.

The relaxation of SnI2 on the coarser k-mesh, printed by the script:
step   energy/eV  volume/Å³  force/(eV/Å)  pressure/GPa  cycles
   1  -223.67143    393.861        0.0564        -0.488      11
   2  -223.70069    386.023        0.0596        -0.346      12
   3  -223.73061    374.041        0.0228        -0.148      11
   4  -223.73421    367.787        0.0064         0.004      10

VASP's OSZICAR for SnI2, on the final 6×6×1 k-mesh:
       N       E                     dE             d eps       ncg     rms          rms(c)
DAV:   1    -0.223714116213E+03   -0.22371E+03   -0.23461E+00  2440   0.119E+01    0.321E+00
DAV:   2    -0.223726717065E+03   -0.12601E-01   -0.17874E-01  2440   0.358E+00    0.195E+00
DAV:   3    -0.223737911049E+03   -0.11194E-01   -0.63289E-02  2552   0.145E+00    0.260E-01
DAV:   4    -0.223738355804E+03   -0.44475E-03   -0.54589E-03  2560   0.556E-01    0.184E-01
DAV:   5    -0.223738288839E+03    0.66965E-04   -0.45494E-04  2376   0.148E-01    0.143E-01
DAV:   6    -0.223738068273E+03    0.22057E-03   -0.24608E-04  2112   0.150E-01    0.645E-02
DAV:   7    -0.223737848943E+03    0.21933E-03   -0.13665E-04  2088   0.668E-02    0.140E-02
DAV:   8    -0.223737841272E+03    0.76714E-05   -0.22522E-06  1152   0.353E-02    0.721E-03
DAV:   9    -0.223737811177E+03    0.30095E-04   -0.46311E-06  1184   0.194E-02    0.180E-03
DAV:  10    -0.223737809853E+03    0.13232E-05   -0.13047E-06  1040   0.379E-02
   1 F= -.22373781E+03 E0= -.22373781E+03  d E =-.115777E-18
